# A search for the easiest hydrolysis for S2: Ca2Hf3Se8S24

Its self-consistent runs, the preliminary ones and those for corrections included. Energies and band edges depend on the cutoff and k-points, and different programs and functionals share no zero
| Program | Functional | Cutoff (eV) | Cell | Å³/atom | k-points | Energy (eV) | Pressure (GPa) | Largest force (eV/Å) |
| --- | --- | --- | --- | --- | --- | --- | --- | --- |
| VASP | r2scan+rvv10 (spin) | 500 | Ca1S1 | 23.207 | 10 | −24.48434 |  | 0.0000 |
| VASP | r2scan+rvv10 | 600 | Ca1S1 | 22.828 | 8 | −24.48378 | −0.006 | 0.0000 |
| VASP | r2scan+rvv10 | 600 | Ca1S1 | 22.828 | 22 | −24.49353 | −0.056 | 0.0000 |
| VASP | r2scan+rvv10 (spin) | 500 | Hf2S6 | 21.549 | 14 | −153.12421 |  | 0.0966 |
| VASP | r2scan+rvv10 | 600 | Hf2S6 | 20.275 | 8 | −153.22002 | −0.002 | 0.0038 |
| VASP | r2scan+rvv10 | 600 | Hf2S6 | 20.275 | 40 | −153.18773 | 0.137 | 0.1270 |
| VASP | r2scan+rvv10 | 600 | O1H2 | 650.000 | 1 | −15.06425 | −0.002 | 0.0013 |
| VASP | r2scan+rvv10 | 600 | O1H2 | 650.000 | 1 | −15.06426 | −0.002 | 0.0012 |
| VASP | r2scan+rvv10 | 600 | S1H2 | 650.000 | 1 | −14.82476 | −0.001 | 0.0002 |
| VASP | r2scan+rvv10 (spin) | 500 | Hf4O8 | 11.570 | 15 | −282.87516 |  | 0.0499 |
| VASP | r2scan+rvv10 | 600 | Hf4O8 | 11.400 | 10 | −282.89437 | −0.146 | 0.0283 |
| VASP | r2scan+rvv10 | 600 | Hf4O8 | 11.400 | 50 | −282.89558 | −0.148 | 0.0288 |
| VASP | r2scan+rvv10 (spin) | 500 | Ca6Hf1S8 | 24.088 | 3 | −215.54695 |  | 0.0416 |
| VASP | r2scan+rvv10 | 600 | Ca6Hf1S8 | 23.730 | 3 | −215.51485 | −0.001 | 0.0025 |
| VASP | r2scan+rvv10 | 600 | Ca6Hf1S8 | 23.730 | 8 | −215.60013 | −0.058 | 0.0103 |
| VASP | r2scan+rvv10 (spin) | 500 | Hf4S4O4 | 15.229 | 6 | −278.86674 |  | 0.0506 |
| VASP | r2scan+rvv10 | 600 | Hf4S4O4 | 15.099 | 4 | −278.87523 | 0.110 | 0.0038 |
| VASP | r2scan+rvv10 | 600 | Hf4S4O4 | 15.099 | 12 | −278.87924 | 0.104 | 0.0027 |
